# Optical properties: SrCoCu3O4, polymorph S134

The nominal charges in SrCoCu3O4 are Sr +2, Co +3, Cu +1 and O -2.

Optical properties of SrCoCu3O4 in polymorph S134
Structure: S134 (P1), 36 atoms
Spins: parallel, the lowest order found, though in another arrangement of the atoms; U − J: Co 4 eV, as calculated in VASP for this composition, chosen within the range tried to match half of HSE06's gap
Method: independent electrons in r²SCAN+rVV10+U, shifted by 0.66 eV to HSE06's gap
Left out: excitons, local fields (not in the ±; a field response has them), transitions that need a phonon, spin–orbit coupling in the spectrum, bands over 24 eV up, transitions within an open shell
Not converged: absorption just above the edge, and so its onset and a film's efficiency
Not converged with the k-mesh: the birefringence


VASP, diagonal of the static dielectric tensor before the shift (principal values and birefringence use the whole tensor)
     E(ev)        X           Y           Z
    0.000000    6.386511    6.292054    6.793468

VASP, HSE06's levels at the band edges (eV)
 spin component 2
 k-point     3 :       0.0000    0.5000    0.0000
  band No.  band energies     occupation
    159       2.7759      1.00000
    160       2.9115      1.00000
    161       4.5702      0.00000
    162       4.6936      0.00000
 spin component 2
 k-point     4 :       0.5000    0.5000    0.0000
  band No.  band energies     occupation
    159       2.8043      1.00000
    160       2.8422      1.00000
    161       4.4444      0.00000
    162       4.6117      0.00000

Direct transitions in r²SCAN+rVV10+U, with oscillator strengths f along x, y, z
lowest: 0.917 eV at (0.5, 0.5, 0) in spin 2, (Cu d 72% and O p 15%) → (Co d 77%), f = 0.0014, 0.0000, 0.0000
lowest with f ≥ 0.05: 0.937 eV at (0.25, 0.5, 0) in spin 2, (Cu d 69%, O p 16% and Cu s 10%) → (Co d 75% and O p 11%), f = 0.0015, 0.0106, 0.1796

First and highest prominent peaks of the mean ε₂ below 12 eV
2.60 eV: 3.45, Cu d → Co d 52% and Cu d → O p 11%
3.28 eV: 3.63, Cu d → Co d 51% and Cu d → O p 12%
4.66 eV: 4.54, Cu d → O p 19% and Cu d → Cu d 18%

Gap within each spin, in r²SCAN+U and in HSE06, both at 500 eV on a 2×2×1 mesh plus the band edges' points, with no rVV10 (eV)
spin 1: 1.78, 2.89
spin 2: 0.85, 1.53
with every transition shifted by one spin's change, 1.12 eV: mean permittivity 5.17, mean index at 1064 nm 2.346

Colour of daylight after 10 µm (CIELAB)
after the shift: L* 0, a* 0, b* 0
with no shift: L* 0, a* 0, b* 0

Values (± is the change between k-meshes, and at least the last digit)
Gap in r²SCAN+rVV10+U (eV): 0.87
Gap in HSE06 (eV): 1.53 ± 0.03
Least direct gap after the shift (eV): 1.58 ± 0.03
Gap in HSE06 with r²SCAN+U's spin–orbit change (eV): 1.53 ± 0.03
Mean electronic permittivity after the shift: 5.59 ± 0.08
Most that the missing bands could add to it, by the sum rule: 0.94
Mean permittivity with no shift: 6.49
Mean index at 1064 nm: 2.490 ± 0.031
Birefringence at 1064 nm without local fields: 0.175 ± 0.061
Energy at which absorption first reaches 1 per µm (eV): 1.59 ± 0.03
Absorption 0.5 eV above the least direct gap (1/µm): 10.8 ± 0.3
Ideal solar efficiency of a 500 nm film (%): 29.1 ± 0.8
Solar limit of a perfect absorber with the same gap (%): 31.7 ± 0.5



Wall time and hardware
r²SCAN+rVV10+U, self-consistent (for the spectrum), in VASP at 600 eV, 36 atoms of S134 (P1), 10 k-points, 210 bands: 1182 s on 16 CPU cores (AMD EPYC)
r²SCAN+rVV10+U, dielectric function at the held density (for the spectrum), in VASP at 600 eV, 36 atoms of S134 (P1), 4 k-points, 336 bands: 188 s on 16 CPU cores (AMD EPYC)
r²SCAN+rVV10+U, dielectric function at the held density (for the spectrum), in VASP at 600 eV, 36 atoms of S134 (P1), 14 k-points, 336 bands: 530 s on 16 CPU cores (AMD EPYC)
r²SCAN+rVV10+U, dipoles at single k-points at the held density (for the spectrum), in VASP at 600 eV, 36 atoms of S134 (P1), 3 k-points, 224 bands: 157 s on 16 CPU cores (AMD EPYC)
r²SCAN+U, self-consistent (for HSE06's gap), in VASP at 500 eV, 36 atoms of S134 (P1), 4 k-points, 209 bands: 605 s on 16 CPU cores (AMD EPYC)
r²SCAN+U, continued with the band edges' points (for HSE06's gap), in VASP at 500 eV, 36 atoms of S134 (P1), 5 k-points, 212 bands: 274 s on 16 CPU cores (AMD EPYC)
HSE06, self-consistent from converged r²SCAN+U orbitals (for HSE06's gap), in VASP at 500 eV, 36 atoms of S134 (P1), 5 k-points, 192 bands: 4191 s on 16 CPU cores (AMD EPYC)
r²SCAN+U, self-consistent (for the error bar of HSE06's gap), in VASP at 500 eV, 36 atoms of S134 (P1), 2 k-points, 210 bands: 208 s on 16 CPU cores (AMD EPYC)
r²SCAN+U, continued with the band edges' points (for the error bar of HSE06's gap), in VASP at 500 eV, 36 atoms of S134 (P1), 4 k-points, 209 bands: 148 s on 16 CPU cores (AMD EPYC)
HSE06, self-consistent from converged r²SCAN+U orbitals (for the error bar of HSE06's gap), in VASP at 500 eV, 36 atoms of S134 (P1), 4 k-points, 188 bands: 1024 s on 16 CPU cores (AMD EPYC)
r²SCAN+U, self-consistent (for the spin–orbit change), in VASP at 500 eV, 36 atoms of S134 (P1), 4 k-points, 209 bands: 435 s on 16 CPU cores (AMD EPYC)
r²SCAN+U, continued with the band edges' points (for the spin–orbit change), in VASP at 500 eV, 36 atoms of S134 (P1), 5 k-points, 212 bands: 144 s on 16 CPU cores (AMD EPYC)
Rough PBE+U steps, only to start the orbitals of spinors (for the spin–orbit change; the 2 starts that it took to settle the electrons), in VASP at 500 eV, 36 atoms of S134 (P1), 4 k-points, 418 bands: 743 s on 16 CPU cores (AMD EPYC)
r²SCAN+U with spin–orbit coupling, self-consistent (for the spin–orbit change; the 2 passes that it took to settle the electrons), in VASP at 500 eV, 36 atoms of S134 (P1), 4 k-points, 418 bands: 8134 s on 16 CPU cores (AMD EPYC)
r²SCAN+U with spin–orbit coupling, continued with the band edges' points (for the spin–orbit change), in VASP at 500 eV, 36 atoms of S134 (P1), 5 k-points, 420 bands: 391 s on 16 CPU cores (AMD EPYC)

Further known sources of error: the limited number of empty bands.
